# A comparison of methods: LiCrGaCuCl6 (part 1 of 2)

The nominal charges in LiCrGaCuCl6 are Li +1, Cr +3, Ga +1, Cu +1 and Cl -1.

VASP's OUTCAR for polymorph F1, relaxed in r2SCAN+D3(BJ)
  FREE ENERGIE OF THE ION-ELECTRON SYSTEM (eV)
  ---------------------------------------------------
  free  energy   TOTEN  =      -187.19145667 eV
  energy  without entropy=     -187.19145667  energy(sigma->0) =     -187.19145667
 Edisp (eV)   -2.19721
  in kB      -3.27182    -3.29279    -3.34077    -0.02118    -0.03367     0.01955
  external pressure =       -3.30 kB  Pullay stress =        0.00 kB
 VOLUME and BASIS-vectors are now :
 -----------------------------------------------------------------------------
  energy-cutoff  :      600.00
  volume of cell :      448.76
      direct lattice vectors                 reciprocal lattice vectors
     6.253148355  0.003161962  0.002807343     0.159857406  0.086372625  0.040899964
    -2.975267758  5.505169266  0.002999167    -0.000100667  0.181582314  0.019709245
    -2.568880952 -1.415748595 13.030245504    -0.000034418 -0.000060404  0.076731177
  length of vectors
     6.253149784  6.257724497 13.356301559     0.186245611  0.182648847  0.076731208

VASP's OUTCAR for polymorph F1, relaxed in r2SCAN+D4
  FREE ENERGIE OF THE ION-ELECTRON SYSTEM (eV)
  ---------------------------------------------------
  free  energy   TOTEN  =      -186.71685127 eV
  energy  without entropy=     -186.71685127  energy(sigma->0) =     -186.71685127
  Edisp (eV):   -1.70715
  in kB      -2.88916    -2.82794    -2.71874    -0.10198    -0.03415    -0.01832
  external pressure =       -2.81 kB  Pullay stress =        0.00 kB
 VOLUME and BASIS-vectors are now :
 -----------------------------------------------------------------------------
  energy-cutoff  :      600.00
  volume of cell :      452.44
      direct lattice vectors                 reciprocal lattice vectors
     6.269919160  0.005535338  0.003802699     0.159391002  0.086039753  0.040772230
    -2.981166402  5.521288561  0.002962673    -0.000171724  0.181013877  0.019649095
    -2.574254283 -1.420154110 13.060425527    -0.000046370 -0.000066113  0.076550855
  length of vectors
     6.269922757  6.274710294 13.387245339     0.185662881  0.182077292  0.076550898

VASP's OUTCAR for polymorph F1, relaxed in r2SCAN+rVV10
  FREE ENERGIE OF THE ION-ELECTRON SYSTEM (eV)
  ---------------------------------------------------
  free  energy   TOTEN  =      -179.65258560 eV
  energy  without entropy=     -179.65258560  energy(sigma->0) =     -179.65258560
  in kB      -2.95918    -2.78982    -2.65723     0.08563     0.05512     0.00902
  external pressure =       -2.80 kB  Pullay stress =        0.00 kB
 VOLUME and BASIS-vectors are now :
 -----------------------------------------------------------------------------
  energy-cutoff  :      600.00
  volume of cell :      447.83
      direct lattice vectors                 reciprocal lattice vectors
     6.254510768  0.012110288 -0.003638967     0.159740810  0.086689034  0.041342052
    -2.989342660  5.497766461  0.022348996    -0.000339702  0.181623731  0.020567190
    -2.564143775 -1.477588410 13.005864107     0.000045278 -0.000287843  0.076864619
  length of vectors
     6.254523551  6.257963333 13.338313310     0.186390129  0.182784858  0.076865171

VASP's OUTCAR for polymorph S7, relaxed in r2SCAN+D3(BJ)
  FREE ENERGIE OF THE ION-ELECTRON SYSTEM (eV)
  ---------------------------------------------------
  free  energy   TOTEN  =      -187.15870087 eV
  energy  without entropy=     -187.15870087  energy(sigma->0) =     -187.15870087
 Edisp (eV)   -2.20244
  in kB      -3.79820    -3.88926    -3.78360    -0.00303     0.02362    -0.04797
  external pressure =       -3.82 kB  Pullay stress =        0.00 kB
 VOLUME and BASIS-vectors are now :
 -----------------------------------------------------------------------------
  energy-cutoff  :      600.00
  volume of cell :      447.44
      direct lattice vectors                 reciprocal lattice vectors
     6.187007973 -0.002826879 -0.043791434     0.161851058  0.085733398  0.025836811
    -2.936099167  5.532901930  0.033141552     0.000366320  0.180691235  0.040090778
    -0.550968261 -2.899113970 13.071492709     0.000541296 -0.000170906  0.076487268
  length of vectors
     6.187163594  6.263767273 13.400460793     0.184968975  0.185085729  0.076489374

VASP's OUTCAR for polymorph S7, relaxed in r2SCAN+D4
  FREE ENERGIE OF THE ION-ELECTRON SYSTEM (eV)
  ---------------------------------------------------
  free  energy   TOTEN  =      -186.67592575 eV
  energy  without entropy=     -186.67592575  energy(sigma->0) =     -186.67592575
  Edisp (eV):   -1.71080
  in kB      -3.36805    -3.34092    -3.36529     0.00550     0.03644    -0.02285
  external pressure =       -3.36 kB  Pullay stress =        0.00 kB
 VOLUME and BASIS-vectors are now :
 -----------------------------------------------------------------------------
  energy-cutoff  :      600.00
  volume of cell :      451.32
      direct lattice vectors                 reciprocal lattice vectors
     6.216285821  0.000958787 -0.001192657     0.160859355  0.085454608  0.024870814
    -2.946604766  5.546136733  0.001849638    -0.000020054  0.180281559  0.040403617
    -0.465347558 -2.933509691 13.089134359     0.000014660 -0.000017689  0.076395803
  length of vectors
     6.216286010  6.280295832 13.421902463     0.183839005  0.184753601  0.076395806

VASP's OUTCAR for polymorph S7, relaxed in r2SCAN+rVV10
  FREE ENERGIE OF THE ION-ELECTRON SYSTEM (eV)
  ---------------------------------------------------
  free  energy   TOTEN  =      -179.61452265 eV
  energy  without entropy=     -179.61452265  energy(sigma->0) =     -179.61452265
  in kB      -3.16259    -3.16331    -2.96145    -0.00212    -0.00636    -0.12100
  external pressure =       -3.10 kB  Pullay stress =        0.00 kB
 VOLUME and BASIS-vectors are now :
 -----------------------------------------------------------------------------
  energy-cutoff  :      600.00
  volume of cell :      446.58
      direct lattice vectors                 reciprocal lattice vectors
     6.197737670  0.011996506  0.038365829     0.161020735  0.086026194  0.026161668
    -2.949445237  5.522319520 -0.005438859    -0.000603976  0.180801162  0.041033911
    -0.535925984 -2.957745159 13.024351223    -0.000474571 -0.000177906  0.076719327
  length of vectors
     6.197868027  6.260612563 13.366719787     0.184425095  0.185400126  0.076721001

VASP's OUTCAR for polymorph S4, relaxed in r2SCAN+D3(BJ)
  FREE ENERGIE OF THE ION-ELECTRON SYSTEM (eV)
  ---------------------------------------------------
  free  energy   TOTEN  =      -187.15408189 eV
  energy  without entropy=     -187.15408189  energy(sigma->0) =     -187.15408189
 Edisp (eV)   -2.19178
  in kB      -3.23795    -3.22886    -3.23670    -0.00336    -0.00243     0.00436
  external pressure =       -3.23 kB  Pullay stress =        0.00 kB
 VOLUME and BASIS-vectors are now :
 -----------------------------------------------------------------------------
  energy-cutoff  :      600.00
  volume of cell :      449.08
      direct lattice vectors                 reciprocal lattice vectors
     6.241316039  0.000044470 -0.002166287     0.160234871  0.085728049  0.037061291
    -2.949711653  5.513627646 -0.000698067     0.000011104  0.181379256  0.035713968
    -1.643844660 -2.569738595 13.051350983     0.000026597  0.000023931  0.076628482
  length of vectors
     6.241316415  6.253070377 13.403116959     0.185467117  0.184861901  0.076628491

VASP's OUTCAR for polymorph S4, relaxed in r2SCAN+D4
  FREE ENERGIE OF THE ION-ELECTRON SYSTEM (eV)
  ---------------------------------------------------
  free  energy   TOTEN  =      -186.68179017 eV
  energy  without entropy=     -186.68179017  energy(sigma->0) =     -186.68179017
  Edisp (eV):   -1.70006
  in kB      -3.36807    -3.31399    -3.45293     0.00665    -0.02171    -0.00800
  external pressure =       -3.38 kB  Pullay stress =        0.00 kB
 VOLUME and BASIS-vectors are now :
 -----------------------------------------------------------------------------
  energy-cutoff  :      600.00
  volume of cell :      453.59
      direct lattice vectors                 reciprocal lattice vectors
     6.258942118  0.001235883 -0.002781147     0.159770961  0.085459963  0.036968524
    -2.956989298  5.529672780 -0.003370622    -0.000019865  0.180853642  0.035662210
    -1.650248891 -2.584787297 13.107303801     0.000033896  0.000064641  0.076310356
  length of vectors
     6.258942858  6.270652129 13.461272588     0.184923868  0.184336197  0.076310391

VASP's OUTCAR for polymorph S4, relaxed in r2SCAN+rVV10
  FREE ENERGIE OF THE ION-ELECTRON SYSTEM (eV)
  ---------------------------------------------------
  free  energy   TOTEN  =      -179.61768798 eV
  energy  without entropy=     -179.61768798  energy(sigma->0) =     -179.61768798
  in kB      -3.72806    -3.74404    -3.66853    -0.01664     0.02858     0.01397
  external pressure =       -3.71 kB  Pullay stress =        0.00 kB
 VOLUME and BASIS-vectors are now :
 -----------------------------------------------------------------------------
  energy-cutoff  :      600.00
  volume of cell :      449.12
      direct lattice vectors                 reciprocal lattice vectors
     6.242276799  0.016478169  0.007831659     0.159924005  0.086177828  0.037034458
    -2.964751991  5.507900477 -0.014146019    -0.000523092  0.181366557  0.035330208
    -1.649214482 -2.546274802 13.046806861    -0.000096565  0.000144917  0.076663183
  length of vectors
     6.242303461  6.255151648 13.394871893     0.185401878  0.184776419  0.076663381

VASP's OUTCAR for polymorph S5, relaxed in r2SCAN+D3(BJ)
  FREE ENERGIE OF THE ION-ELECTRON SYSTEM (eV)
  ---------------------------------------------------
  free  energy   TOTEN  =      -187.16121722 eV
  energy  without entropy=     -187.16121722  energy(sigma->0) =     -187.16121722
 Edisp (eV)   -2.19622
  in kB      -3.48775    -3.50894    -3.49406    -0.04821     0.02000     0.01282
  external pressure =       -3.50 kB  Pullay stress =        0.00 kB
 VOLUME and BASIS-vectors are now :
 -----------------------------------------------------------------------------
  energy-cutoff  :      600.00
  volume of cell :      449.20
      direct lattice vectors                 reciprocal lattice vectors
     6.251195769  0.005209670 -0.001862101     0.159899578  0.086460078  0.007514125
    -2.983207676  5.517388610 -0.002688626    -0.000148700  0.181168499  0.007667377
    -0.313718265 -0.551219842 13.018406011     0.000022841  0.000049783  0.076816978
  length of vectors
     6.251198217  6.272249384 13.033846613     0.181933180  0.181330736  0.076816997

VASP's OUTCAR for polymorph S5, relaxed in r2SCAN+D4
  FREE ENERGIE OF THE ION-ELECTRON SYSTEM (eV)
  ---------------------------------------------------
  free  energy   TOTEN  =      -186.68736202 eV
  energy  without entropy=     -186.68736202  energy(sigma->0) =     -186.68736202
  Edisp (eV):   -1.70538
  in kB      -3.19038    -3.23488    -3.14358    -0.02309     0.04124    -0.00477
  external pressure =       -3.19 kB  Pullay stress =        0.00 kB
 VOLUME and BASIS-vectors are now :
 -----------------------------------------------------------------------------
  energy-cutoff  :      600.00
  volume of cell :      453.20
      direct lattice vectors                 reciprocal lattice vectors
     6.267216921  0.007935737  0.002563909     0.159448370  0.086127229  0.007408053
    -2.988457222  5.533151241 -0.006796804    -0.000231851  0.180613084  0.007707398
    -0.305534692 -0.557728257 13.060462611    -0.000031422  0.000077085  0.076569523
  length of vectors
     6.267222470  6.288615541 13.075935755     0.181374093  0.180777609  0.076569568

VASP's OUTCAR for polymorph S5, relaxed in r2SCAN+rVV10
  FREE ENERGIE OF THE ION-ELECTRON SYSTEM (eV)
  ---------------------------------------------------
  free  energy   TOTEN  =      -179.62325879 eV
  energy  without entropy=     -179.62325879  energy(sigma->0) =     -179.62325879
  in kB      -3.07336    -2.97465    -3.11021     0.21936    -0.10495     0.00220
  external pressure =       -3.05 kB  Pullay stress =        0.00 kB
 VOLUME and BASIS-vectors are now :
 -----------------------------------------------------------------------------
  energy-cutoff  :      600.00
  volume of cell :      449.35
      direct lattice vectors                 reciprocal lattice vectors
     6.252048149  0.011606958 -0.036320428     0.159823232  0.086856436  0.006351185
    -2.998517858  5.516874468  0.008936471    -0.000293928  0.181090514  0.007275726
    -0.232853206 -0.523360845 13.016878997     0.000446150  0.000118028  0.076836057
  length of vectors
     6.252164422  6.279099705 13.029476813     0.182010559  0.181236853  0.076837443

VASP's OUTCAR for polymorph S21, relaxed in r2SCAN+D3(BJ)
  FREE ENERGIE OF THE ION-ELECTRON SYSTEM (eV)
  ---------------------------------------------------
  free  energy   TOTEN  =      -374.25277767 eV
  energy  without entropy=     -374.25277767  energy(sigma->0) =     -374.25277767
 Edisp (eV)   -4.36904
  in kB      -3.00751    -3.00889    -2.79452     0.04265     0.02417    -0.01049
  external pressure =       -2.94 kB  Pullay stress =        0.00 kB
 VOLUME and BASIS-vectors are now :
 -----------------------------------------------------------------------------
  energy-cutoff  :      600.00
  volume of cell :      903.32
      direct lattice vectors                 reciprocal lattice vectors
     6.249866383 -0.001081910 -0.001152949     0.159990168 -0.085698882  0.008577592
     2.954654650  5.516206796  0.001989154     0.000027926  0.181275788 -0.018723554
     0.044875264  2.706199712 26.200674159     0.000007038 -0.000017534  0.038168756
  length of vectors
     6.249866583  6.257677322 26.340099792     0.181699552  0.182240180  0.038168760

VASP's OUTCAR for polymorph S21, relaxed in r2SCAN+D4
  FREE ENERGIE OF THE ION-ELECTRON SYSTEM (eV)
  ---------------------------------------------------
  free  energy   TOTEN  =      -373.31406267 eV
  energy  without entropy=     -373.31406267  energy(sigma->0) =     -373.31406267
  Edisp (eV):   -3.39044
  in kB      -3.37069    -3.38889    -3.35100     0.05767    -0.00078     0.00963
  external pressure =       -3.37 kB  Pullay stress =        0.00 kB
 VOLUME and BASIS-vectors are now :
 -----------------------------------------------------------------------------
  energy-cutoff  :      600.00
  volume of cell :      912.21
      direct lattice vectors                 reciprocal lattice vectors
     6.270810643 -0.004482256 -0.003505189     0.159412873 -0.085309593  0.008649662
     2.961558876  5.534418533  0.003281684     0.000118635  0.180635089 -0.018748286
     0.033729877  2.727262354 26.276709828     0.000021250 -0.000033939  0.038060010
  length of vectors
     6.270813224  6.276992133 26.417883659     0.181011070  0.181605472  0.038060031

VASP's OUTCAR for polymorph S21, relaxed in r2SCAN+rVV10
  FREE ENERGIE OF THE ION-ELECTRON SYSTEM (eV)
  ---------------------------------------------------
  free  energy   TOTEN  =      -359.17521903 eV
  energy  without entropy=     -359.17521903  energy(sigma->0) =     -359.17521903
  in kB      -3.76154    -3.74638    -3.56946    -0.02215    -0.00398    -0.02740
  external pressure =       -3.69 kB  Pullay stress =        0.00 kB
 VOLUME and BASIS-vectors are now :
 -----------------------------------------------------------------------------
  energy-cutoff  :      600.00
  volume of cell :      904.38
      direct lattice vectors                 reciprocal lattice vectors
     6.255605998 -0.010166890  0.001592178     0.159714801 -0.085955644  0.008309225
     2.967290535  5.515130894  0.016416460     0.000299130  0.181212393 -0.018132580
     0.047808265  2.621368532 26.198079815    -0.000009894 -0.000108329  0.038181594
  length of vectors
     6.255614462  6.262727153 26.328943097     0.181566059  0.182117576  0.038181749

VASP's OUTCAR for polymorph S6, relaxed in r2SCAN+D3(BJ)
  FREE ENERGIE OF THE ION-ELECTRON SYSTEM (eV)
  ---------------------------------------------------
  free  energy   TOTEN  =      -187.14425258 eV
  energy  without entropy=     -187.14425258  energy(sigma->0) =     -187.14425258
 Edisp (eV)   -2.18966
  in kB      -3.88703    -3.82792    -3.83446    -0.02967     0.02449    -0.00920
  external pressure =       -3.85 kB  Pullay stress =        0.00 kB
 VOLUME and BASIS-vectors are now :
 -----------------------------------------------------------------------------
  energy-cutoff  :      600.00
  volume of cell :      449.54
      direct lattice vectors                 reciprocal lattice vectors
     6.240206129 -0.002483975 -0.002451106     0.160210347 -0.086108162 -0.016531044
     2.965326919  5.517756763 -0.002893935     0.000070460  0.181192980 -0.004240931
     1.510677113  0.304912966 13.052449037     0.000030101  0.000024003  0.076609930
  length of vectors
     6.240207104  6.264089065 13.143117710     0.182634187  0.181242618  0.076609940

VASP's OUTCAR for polymorph S6, relaxed in r2SCAN+D4
  FREE ENERGIE OF THE ION-ELECTRON SYSTEM (eV)
  ---------------------------------------------------
  free  energy   TOTEN  =      -186.67216725 eV
  energy  without entropy=     -186.67216725  energy(sigma->0) =     -186.67216725
  Edisp (eV):   -1.70092
  in kB      -3.38113    -3.38335    -3.45656    -0.01060    -0.01910     0.00946
  external pressure =       -3.41 kB  Pullay stress =        0.00 kB
 VOLUME and BASIS-vectors are now :
 -----------------------------------------------------------------------------
  energy-cutoff  :      600.00
  volume of cell :      453.44
      direct lattice vectors                 reciprocal lattice vectors
     6.253568428 -0.004375905 -0.002622260     0.159841778 -0.085797509 -0.016421815
     2.970007034  5.533155322  0.000015997     0.000124604  0.180661835 -0.004323498
     1.513471423  0.312434816 13.099029595     0.000031998 -0.000017396  0.076338251
  length of vectors
     6.253570509  6.279868597 13.189874434     0.182154557  0.180713604  0.076338260

VASP's OUTCAR for polymorph S6, relaxed in r2SCAN+rVV10
  FREE ENERGIE OF THE ION-ELECTRON SYSTEM (eV)
  ---------------------------------------------------
  free  energy   TOTEN  =      -179.60873768 eV
  energy  without entropy=     -179.60873768  energy(sigma->0) =     -179.60873768
  in kB      -3.46341    -3.45543    -3.43764    -0.06090     0.06175    -0.05408
  external pressure =       -3.45 kB  Pullay stress =        0.00 kB
 VOLUME and BASIS-vectors are now :
 -----------------------------------------------------------------------------
  energy-cutoff  :      600.00
  volume of cell :      448.62
      direct lattice vectors                 reciprocal lattice vectors
     6.235537847 -0.014692446  0.014946140     0.160206363 -0.086528029 -0.016335407
     2.978287247  5.511341483  0.015613579     0.000436641  0.181219469 -0.004023480
     1.484222916  0.285973197 13.041442019    -0.000184127 -0.000117796  0.076702175
  length of vectors
     6.235573069  6.264608819 13.128743591     0.182811444  0.181264655  0.076702487

VASP's OUTCAR for polymorph S12, relaxed in r2SCAN+D3(BJ)
  FREE ENERGIE OF THE ION-ELECTRON SYSTEM (eV)
  ---------------------------------------------------
  free  energy   TOTEN  =      -187.15426577 eV
  energy  without entropy=     -187.15426577  energy(sigma->0) =     -187.15426577
 Edisp (eV)   -2.20841
  in kB      -3.15324    -3.14501    -3.16306    -0.03136     0.05026     0.01695
  external pressure =       -3.15 kB  Pullay stress =        0.00 kB
 VOLUME and BASIS-vectors are now :
 -----------------------------------------------------------------------------
  energy-cutoff  :      600.00
  volume of cell :      446.16
      direct lattice vectors                 reciprocal lattice vectors
     6.198292359  0.001742926  0.000328055     0.161360385 -0.090998701 -0.000721977
     3.092310942  5.483341441 -0.000647079    -0.000050955  0.182398542 -0.006314072
     0.315105581  0.454583474 13.129293947    -0.000004034  0.000011263  0.076165265
  length of vectors
     6.198292613  6.295190286 13.140939739     0.185252419  0.182507803  0.076165266

VASP's OUTCAR for polymorph S12, relaxed in r2SCAN+D4
  FREE ENERGIE OF THE ION-ELECTRON SYSTEM (eV)
  ---------------------------------------------------
  free  energy   TOTEN  =      -186.67645764 eV
  energy  without entropy=     -186.67645764  energy(sigma->0) =     -186.67645764
  Edisp (eV):   -1.71368
  in kB      -3.18641    -3.22591    -3.24156    -0.00877     0.06447     0.02085
  external pressure =       -3.22 kB  Pullay stress =        0.00 kB
 VOLUME and BASIS-vectors are now :
 -----------------------------------------------------------------------------
  energy-cutoff  :      600.00
  volume of cell :      449.98
      direct lattice vectors                 reciprocal lattice vectors
     6.215213874  0.001193883 -0.003172348     0.160912605 -0.090734875 -0.000653012
     3.100262946  5.498149336 -0.003839029    -0.000038129  0.181896519 -0.006247134
     0.308512894  0.452351033 13.169129268     0.000038752  0.000031169  0.075933186
  length of vectors
     6.215214799  6.311995817 13.180507098     0.184732538  0.182003769  0.075933203

VASP's OUTCAR for polymorph S12, relaxed in r2SCAN+rVV10
  FREE ENERGIE OF THE ION-ELECTRON SYSTEM (eV)
  ---------------------------------------------------
  free  energy   TOTEN  =      -179.61568637 eV
  energy  without entropy=     -179.61568637  energy(sigma->0) =     -179.61568637
  in kB      -3.13793    -3.19742    -3.07988     0.01253    -0.02274     0.07767
  external pressure =       -3.14 kB  Pullay stress =        0.00 kB
 VOLUME and BASIS-vectors are now :
 -----------------------------------------------------------------------------
  energy-cutoff  :      600.00
  volume of cell :      445.92
      direct lattice vectors                 reciprocal lattice vectors
     6.197347463  0.006817935 -0.016305303     0.161456051 -0.090742415 -0.001191691
     3.084274113  5.487837354 -0.004110016    -0.000216941  0.182338417 -0.006212022
     0.348260576  0.447363868 13.119088833     0.000200601 -0.000055657  0.076221379
  length of vectors
     6.197372663  6.295166600 13.131333202     0.185212479  0.182444333  0.076221663

VASP's OUTCAR for polymorph S11, relaxed in r2SCAN+D3(BJ)
  FREE ENERGIE OF THE ION-ELECTRON SYSTEM (eV)
  ---------------------------------------------------
  free  energy   TOTEN  =      -187.15711109 eV
  energy  without entropy=     -187.15711109  energy(sigma->0) =     -187.15711109
 Edisp (eV)   -2.20567
  in kB      -3.42281    -3.56945    -3.46044     0.01587     0.06939    -0.12191
  external pressure =       -3.48 kB  Pullay stress =        0.00 kB
 VOLUME and BASIS-vectors are now :
 -----------------------------------------------------------------------------
  energy-cutoff  :      600.00
  volume of cell :      446.66
      direct lattice vectors                 reciprocal lattice vectors
     6.201244417 -0.002873711  0.001694020     0.161292924  0.090723818  0.025895343
    -3.085094946  5.484931959 -0.000385578     0.000072638  0.182361578  0.043452888
    -0.348438538 -3.129617296 13.134852277    -0.000020800 -0.000006347  0.076131263
  length of vectors
     6.201245315  6.293035005 13.507044761     0.186860342  0.187467074  0.076131266

VASP's OUTCAR for polymorph S11, relaxed in r2SCAN+D4
  FREE ENERGIE OF THE ION-ELECTRON SYSTEM (eV)
  ---------------------------------------------------
  free  energy   TOTEN  =      -186.67932405 eV
  energy  without entropy=     -186.67932405  energy(sigma->0) =     -186.67932405
  Edisp (eV):   -1.71252
  in kB      -3.30563    -3.41099    -3.35848    -0.01022    -0.00349    -0.09391
  external pressure =       -3.36 kB  Pullay stress =        0.00 kB
 VOLUME and BASIS-vectors are now :
 -----------------------------------------------------------------------------
  energy-cutoff  :      600.00
  volume of cell :      450.26
      direct lattice vectors                 reciprocal lattice vectors
     6.217189134 -0.002264308  0.004810791     0.160857461  0.090461404  0.025686694
    -3.092481666  5.498653913  0.001276792     0.000032794  0.181871099  0.043220224
    -0.343056934 -3.129974899 13.171223452    -0.000058756 -0.000050671  0.075909520
  length of vectors
     6.217191407  6.308616278 13.542361616     0.186328191  0.186936047  0.075909559

VASP's OUTCAR for polymorph S11, relaxed in r2SCAN+rVV10
  FREE ENERGIE OF THE ION-ELECTRON SYSTEM (eV)
  ---------------------------------------------------
  free  energy   TOTEN  =      -179.61824193 eV
  energy  without entropy=     -179.61824193  energy(sigma->0) =     -179.61824193
  in kB      -3.64852    -3.65840    -3.67141    -0.01273    -0.03501    -0.01015
  external pressure =       -3.66 kB  Pullay stress =        0.00 kB
 VOLUME and BASIS-vectors are now :
 -----------------------------------------------------------------------------
  energy-cutoff  :      600.00
  volume of cell :      446.92
      direct lattice vectors                 reciprocal lattice vectors
     6.202324748  0.004263847  0.023044229     0.161068595  0.090672493  0.026629476
    -3.086878589  5.485497581 -0.006930149    -0.000287365  0.182192282  0.043633146
    -0.400151663 -3.144325746 13.126646745    -0.000282913 -0.000062991  0.076157205
  length of vectors
     6.202369023  6.294406339 13.503916488     0.186745073  0.187344500  0.076157757
